# A comparison of methods: Cs8Na8LiGaCuAgCl20 (part 2 of 2)

The nominal charges in Cs8Na8LiGaCuAgCl20 are Cs +1, Na +1, Li +1, Ga +1, Cu +1, Ag +1 and Cl -1.

VASP's OUTCAR for NaCl, relaxed in r2SCAN+D3(BJ)
  FREE ENERGIE OF THE ION-ELECTRON SYSTEM (eV)
  ---------------------------------------------------
  free  energy   TOTEN  =       -14.00956463 eV
  energy  without entropy=      -14.00956463  energy(sigma->0) =      -14.00956463
 Edisp (eV)   -0.21573
  in kB       0.12131     0.12131     0.12131    -0.00000     0.00000    -0.00000
  external pressure =        0.12 kB  Pullay stress =        0.00 kB
 VOLUME and BASIS-vectors are now :
 -----------------------------------------------------------------------------
  energy-cutoff  :      600.00
  volume of cell :       42.52
      direct lattice vectors                 reciprocal lattice vectors
    -0.000000000  2.770311276  2.770311276    -0.180485133  0.180485133  0.180485133
     2.770311276  0.000000000  2.770311276     0.180485133 -0.180485133  0.180485133
     2.770311276  2.770311276 -0.000000000     0.180485133  0.180485133 -0.180485133
  length of vectors
     3.917811779  3.917811779  3.917811779     0.312609421  0.312609421  0.312609421

VASP's OUTCAR for NaCl, relaxed in r2SCAN+D4
  FREE ENERGIE OF THE ION-ELECTRON SYSTEM (eV)
  ---------------------------------------------------
  free  energy   TOTEN  =       -13.87803182 eV
  energy  without entropy=      -13.87803182  energy(sigma->0) =      -13.87803182
  Edisp (eV):   -0.08149
  in kB       0.00392     0.00392     0.00392     0.00000    -0.00000    -0.00000
  external pressure =        0.00 kB  Pullay stress =        0.00 kB
 VOLUME and BASIS-vectors are now :
 -----------------------------------------------------------------------------
  energy-cutoff  :      600.00
  volume of cell :       43.30
      direct lattice vectors                 reciprocal lattice vectors
     0.000000000  2.787206971  2.787206971    -0.179391055  0.179391055  0.179391055
     2.787206971  0.000000000  2.787206971     0.179391055 -0.179391055  0.179391055
     2.787206971  2.787206971 -0.000000000     0.179391055  0.179391055 -0.179391055
  length of vectors
     3.941705900  3.941705900  3.941705900     0.310714422  0.310714422  0.310714422

VASP's OUTCAR for NaCl, relaxed in r2SCAN+rVV10
  FREE ENERGIE OF THE ION-ELECTRON SYSTEM (eV)
  ---------------------------------------------------
  free  energy   TOTEN  =       -13.31332733 eV
  energy  without entropy=      -13.31332733  energy(sigma->0) =      -13.31332733
  in kB       0.06735     0.06735     0.06735     0.00000    -0.00000     0.00000
  external pressure =        0.07 kB  Pullay stress =        0.00 kB
 VOLUME and BASIS-vectors are now :
 -----------------------------------------------------------------------------
  energy-cutoff  :      600.00
  volume of cell :       42.78
      direct lattice vectors                 reciprocal lattice vectors
    -0.000000000  2.775800345  2.775800345    -0.180128229  0.180128229  0.180128229
     2.775800345  0.000000000  2.775800345     0.180128229 -0.180128229  0.180128229
     2.775800345  2.775800345 -0.000000000     0.180128229  0.180128229 -0.180128229
  length of vectors
     3.925574494  3.925574494  3.925574494     0.311991244  0.311991244  0.311991244

VASP's OUTCAR for CsCl (Pm-3m), relaxed in r2SCAN+D3(BJ)
  FREE ENERGIE OF THE ION-ELECTRON SYSTEM (eV)
  ---------------------------------------------------
  free  energy   TOTEN  =       -37.41341786 eV
  energy  without entropy=      -37.41341786  energy(sigma->0) =      -37.41341786
 Edisp (eV)   -0.19663
  in kB      -0.15740    -0.15740    -0.15740    -0.00000     0.00000    -0.00000
  external pressure =       -0.16 kB  Pullay stress =        0.00 kB
 VOLUME and BASIS-vectors are now :
 -----------------------------------------------------------------------------
  energy-cutoff  :      600.00
  volume of cell :       69.23
      direct lattice vectors                 reciprocal lattice vectors
     4.106027049 -0.000000000  0.000000000     0.243544426  0.000000000  0.000000000
     0.000000000  4.106027049  0.000000000     0.000000000  0.243544426 -0.000000000
     0.000000000  0.000000000  4.106027049    -0.000000000  0.000000000  0.243544426
  length of vectors
     4.106027049  4.106027049  4.106027049     0.243544426  0.243544426  0.243544426

VASP's OUTCAR for CsCl (Pm-3m), relaxed in r2SCAN+D4
  FREE ENERGIE OF THE ION-ELECTRON SYSTEM (eV)
  ---------------------------------------------------
  free  energy   TOTEN  =       -37.32050146 eV
  energy  without entropy=      -37.32050146  energy(sigma->0) =      -37.32050146
  Edisp (eV):   -0.10200
  in kB       0.01003     0.01003     0.01003     0.00000     0.00000    -0.00000
  external pressure =        0.01 kB  Pullay stress =        0.00 kB
 VOLUME and BASIS-vectors are now :
 -----------------------------------------------------------------------------
  energy-cutoff  :      600.00
  volume of cell :       69.97
      direct lattice vectors                 reciprocal lattice vectors
     4.120682401 -0.000000000  0.000000000     0.242678251  0.000000000  0.000000000
     0.000000000  4.120682401  0.000000000     0.000000000  0.242678251 -0.000000000
     0.000000000  0.000000000  4.120682401    -0.000000000  0.000000000  0.242678251
  length of vectors
     4.120682401  4.120682401  4.120682401     0.242678251  0.242678251  0.242678251

VASP's OUTCAR for CsCl (Pm-3m), relaxed in r2SCAN+rVV10
  FREE ENERGIE OF THE ION-ELECTRON SYSTEM (eV)
  ---------------------------------------------------
  free  energy   TOTEN  =       -36.64029443 eV
  energy  without entropy=      -36.64029443  energy(sigma->0) =      -36.64029443
  in kB      -0.25543    -0.25543    -0.25543    -0.00000     0.00000    -0.00000
  external pressure =       -0.26 kB  Pullay stress =        0.00 kB
 VOLUME and BASIS-vectors are now :
 -----------------------------------------------------------------------------
  energy-cutoff  :      600.00
  volume of cell :       68.28
      direct lattice vectors                 reciprocal lattice vectors
     4.087256217 -0.000000000  0.000000000     0.244662910  0.000000000  0.000000000
     0.000000000  4.087256217  0.000000000     0.000000000  0.244662910 -0.000000000
     0.000000000  0.000000000  4.087256217    -0.000000000  0.000000000  0.244662910
  length of vectors
     4.087256217  4.087256217  4.087256217     0.244662910  0.244662910  0.244662910

VASP's OUTCAR for Cu, relaxed in r2SCAN+D3(BJ)
  FREE ENERGIE OF THE ION-ELECTRON SYSTEM (eV)
  ---------------------------------------------------
  free  energy   TOTEN  =       -11.14446149 eV
  energy  without entropy=      -11.14296590  energy(sigma->0) =      -11.14371370
 Edisp (eV)   -0.29137
  in kB     -13.86561   -13.86561   -13.86561     0.00000     0.00000    -0.00000
  external pressure =      -13.87 kB  Pullay stress =        0.00 kB
 VOLUME and BASIS-vectors are now :
 -----------------------------------------------------------------------------
  energy-cutoff  :      600.00
  volume of cell :       11.13
      direct lattice vectors                 reciprocal lattice vectors
     0.000000000  1.771993803  1.771993803    -0.282168030  0.282168030  0.282168030
     1.771993803 -0.000000000  1.771993803     0.282168030 -0.282168030  0.282168030
     1.771993803  1.771993803 -0.000000000     0.282168030  0.282168030 -0.282168030
  length of vectors
     2.505977668  2.505977668  2.505977668     0.488729364  0.488729364  0.488729364

VASP's OUTCAR for Cu, relaxed in r2SCAN+D4
  FREE ENERGIE OF THE ION-ELECTRON SYSTEM (eV)
  ---------------------------------------------------
  free  energy   TOTEN  =       -11.05715433 eV
  energy  without entropy=      -11.05565167  energy(sigma->0) =      -11.05640300
  Edisp (eV):   -0.20130
  in kB     -15.65933   -15.65933   -15.65933    -0.00000     0.00000    -0.00000
  external pressure =      -15.66 kB  Pullay stress =        0.00 kB
 VOLUME and BASIS-vectors are now :
 -----------------------------------------------------------------------------
  energy-cutoff  :      600.00
  volume of cell :       11.26
      direct lattice vectors                 reciprocal lattice vectors
     0.000000000  1.779122976  1.779122976    -0.281037346  0.281037346  0.281037346
     1.779122976  0.000000000  1.779122976     0.281037346 -0.281037346  0.281037346
     1.779122976  1.779122976  0.000000000     0.281037346  0.281037346 -0.281037346
  length of vectors
     2.516059842  2.516059842  2.516059842     0.486770963  0.486770963  0.486770963

VASP's OUTCAR for Cu, relaxed in r2SCAN+rVV10
  FREE ENERGIE OF THE ION-ELECTRON SYSTEM (eV)
  ---------------------------------------------------
  free  energy   TOTEN  =       -10.54704611 eV
  energy  without entropy=      -10.54553800  energy(sigma->0) =      -10.54629206
  in kB     -15.59039   -15.59039   -15.59039     0.00000    -0.00000     0.00000
  external pressure =      -15.59 kB  Pullay stress =        0.00 kB
 VOLUME and BASIS-vectors are now :
 -----------------------------------------------------------------------------
  energy-cutoff  :      600.00
  volume of cell :       11.29
      direct lattice vectors                 reciprocal lattice vectors
    -0.000000000  1.780353442  1.780353442    -0.280843111  0.280843111  0.280843111
     1.780353442 -0.000000000  1.780353442     0.280843111 -0.280843111  0.280843111
     1.780353442  1.780353442 -0.000000000     0.280843111  0.280843111 -0.280843111
  length of vectors
     2.517799984  2.517799984  2.517799984     0.486434538  0.486434538  0.486434538

VASP's OUTCAR for Ag, relaxed in r2SCAN+D3(BJ)
  FREE ENERGIE OF THE ION-ELECTRON SYSTEM (eV)
  ---------------------------------------------------
  free  energy   TOTEN  =       -19.54610202 eV
  energy  without entropy=      -19.54454098  energy(sigma->0) =      -19.54532150
 Edisp (eV)   -0.28274
  in kB      -8.78462    -8.78462    -8.78462    -0.00000     0.00000     0.00000
  external pressure =       -8.78 kB  Pullay stress =        0.00 kB
 VOLUME and BASIS-vectors are now :
 -----------------------------------------------------------------------------
  energy-cutoff  :      600.00
  volume of cell :       16.85
      direct lattice vectors                 reciprocal lattice vectors
     0.000000000  2.034704187  2.034704187    -0.245735967  0.245735967  0.245735967
     2.034704187 -0.000000000  2.034704187     0.245735967 -0.245735967  0.245735967
     2.034704187  2.034704187 -0.000000000     0.245735967  0.245735967 -0.245735967
  length of vectors
     2.877506257  2.877506257  2.877506257     0.425627179  0.425627179  0.425627179

VASP's OUTCAR for Ag, relaxed in r2SCAN+D4
  FREE ENERGIE OF THE ION-ELECTRON SYSTEM (eV)
  ---------------------------------------------------
  free  energy   TOTEN  =       -19.46258950 eV
  energy  without entropy=      -19.46094642  energy(sigma->0) =      -19.46176796
  Edisp (eV):   -0.19684
  in kB      -8.58001    -8.58001    -8.58001     0.00000     0.00000    -0.00000
  external pressure =       -8.58 kB  Pullay stress =        0.00 kB
 VOLUME and BASIS-vectors are now :
 -----------------------------------------------------------------------------
  energy-cutoff  :      600.00
  volume of cell :       17.01
      direct lattice vectors                 reciprocal lattice vectors
    -0.000000000  2.041269701  2.041269701    -0.244945584  0.244945584  0.244945584
     2.041269701 -0.000000000  2.041269701     0.244945584 -0.244945584  0.244945584
     2.041269701  2.041269701 -0.000000000     0.244945584  0.244945584 -0.244945584
  length of vectors
     2.886791296  2.886791296  2.886791296     0.424258197  0.424258197  0.424258197

VASP's OUTCAR for Ag, relaxed in r2SCAN+rVV10
  FREE ENERGIE OF THE ION-ELECTRON SYSTEM (eV)
  ---------------------------------------------------
  free  energy   TOTEN  =       -18.76404651 eV
  energy  without entropy=      -18.76248363  energy(sigma->0) =      -18.76326507
  in kB      -8.49216    -8.49216    -8.49216    -0.00000    -0.00000     0.00000
  external pressure =       -8.49 kB  Pullay stress =        0.00 kB
 VOLUME and BASIS-vectors are now :
 -----------------------------------------------------------------------------
  energy-cutoff  :      600.00
  volume of cell :       16.93
      direct lattice vectors                 reciprocal lattice vectors
    -0.000000000  2.038219312  2.038219312    -0.245312169  0.245312169  0.245312169
     2.038219312  0.000000000  2.038219312     0.245312169 -0.245312169  0.245312169
     2.038219312  2.038219312 -0.000000000     0.245312169  0.245312169 -0.245312169
  length of vectors
     2.882477394  2.882477394  2.882477394     0.424893140  0.424893140  0.424893140

VASP's OUTCAR for Cs2LiCl3, relaxed in r2SCAN+D3(BJ)
  FREE ENERGIE OF THE ION-ELECTRON SYSTEM (eV)
  ---------------------------------------------------
  free  energy   TOTEN  =      -357.42076456 eV
  energy  without entropy=     -357.42076456  energy(sigma->0) =     -357.42076456
 Edisp (eV)   -2.06683
  in kB      -0.82611    -0.46389    -0.43107     0.00000    -0.00000     0.02133
  external pressure =       -0.57 kB  Pullay stress =        0.00 kB
 VOLUME and BASIS-vectors are now :
 -----------------------------------------------------------------------------
  energy-cutoff  :      600.00
  volume of cell :      790.24
      direct lattice vectors                 reciprocal lattice vectors
    -7.053893351  0.000000000 -0.002213068    -0.141763315 -0.072180577 -0.007543331
    -3.526946676  6.927071266 -0.001106534     0.000000000  0.144361154 -0.000000000
     0.860538337 -0.000000000-16.172267225     0.000019399  0.000000000 -0.061833217
  length of vectors
     7.053893699  7.773266392 16.195145983     0.159260086  0.144361154  0.061833220

VASP's OUTCAR for Cs2LiCl3, relaxed in r2SCAN+D4
  FREE ENERGIE OF THE ION-ELECTRON SYSTEM (eV)
  ---------------------------------------------------
  free  energy   TOTEN  =      -356.40890678 eV
  energy  without entropy=     -356.40890678  energy(sigma->0) =     -356.40890678
  Edisp (eV):   -1.03791
  in kB      -0.40293    -0.05178    -0.21817     0.00000    -0.00000     0.02955
  external pressure =       -0.22 kB  Pullay stress =        0.00 kB
 VOLUME and BASIS-vectors are now :
 -----------------------------------------------------------------------------
  energy-cutoff  :      600.00
  volume of cell :      798.73
      direct lattice vectors                 reciprocal lattice vectors
    -7.077681731  0.000000000 -0.001972512    -0.141287102 -0.071803713 -0.007532516
    -3.538840865  6.963428170 -0.000986256     0.000000000  0.143607427 -0.000000000
     0.864010548 -0.000000000-16.206211667     0.000017197  0.000000000 -0.061703818
  length of vectors
     7.077682006  7.811064429 16.229227056     0.158664921  0.143607427  0.061703821

VASP's OUTCAR for Cs2LiCl3, relaxed in r2SCAN+rVV10
  FREE ENERGIE OF THE ION-ELECTRON SYSTEM (eV)
  ---------------------------------------------------
  free  energy   TOTEN  =      -349.09000698 eV
  energy  without entropy=     -349.09000698  energy(sigma->0) =     -349.09000698
  in kB      -0.86742    -0.66858    -0.37237     0.00000     0.00000    -0.00397
  external pressure =       -0.64 kB  Pullay stress =        0.00 kB
 VOLUME and BASIS-vectors are now :
 -----------------------------------------------------------------------------
  energy-cutoff  :      600.00
  volume of cell :      782.98
      direct lattice vectors                 reciprocal lattice vectors
    -7.026047328 -0.000000000 -0.005840873    -0.142321121 -0.072468383 -0.007716069
    -3.513023664  6.899560606 -0.002920436    -0.000000000  0.144936766  0.000000000
     0.875635902  0.000000000-16.150902556     0.000051470 -0.000000000 -0.061913254
  length of vectors
     7.026049756  7.742433749 16.174621838     0.159895296  0.144936766  0.061913275

VASP's OUTCAR for CsGaCl4, relaxed in r2SCAN+D3(BJ)
  FREE ENERGIE OF THE ION-ELECTRON SYSTEM (eV)
  ---------------------------------------------------
  free  energy   TOTEN  =      -293.89954164 eV
  energy  without entropy=     -293.89954164  energy(sigma->0) =     -293.89954164
 Edisp (eV)   -1.98726
  in kB      -1.12176    -1.40365    -0.95199     0.00000     0.00000     0.00000
  external pressure =       -1.16 kB  Pullay stress =        0.00 kB
 VOLUME and BASIS-vectors are now :
 -----------------------------------------------------------------------------
  energy-cutoff  :      600.00
  volume of cell :      770.06
      direct lattice vectors                 reciprocal lattice vectors
     0.000000000  7.059419039  0.000000000     0.000000000  0.141654716  0.000000000
     0.000000000  0.000000000  9.349431854     0.000000000  0.000000000  0.106958371
    11.667225869  0.000000000  0.000000000     0.085710177  0.000000000  0.000000000
  length of vectors
     7.059419039  9.349431854 11.667225869     0.141654716  0.106958371  0.085710177

VASP's OUTCAR for CsGaCl4, relaxed in r2SCAN+D4
  FREE ENERGIE OF THE ION-ELECTRON SYSTEM (eV)
  ---------------------------------------------------
  free  energy   TOTEN  =      -293.45944335 eV
  energy  without entropy=     -293.45944335  energy(sigma->0) =     -293.45944335
  Edisp (eV):   -1.52863
  in kB      -1.36715    -1.74697    -1.25948     0.00000    -0.00000     0.00000
  external pressure =       -1.46 kB  Pullay stress =        0.00 kB
 VOLUME and BASIS-vectors are now :
 -----------------------------------------------------------------------------
  energy-cutoff  :      600.00
  volume of cell :      779.95
      direct lattice vectors                 reciprocal lattice vectors
     0.000000000  7.094144666  0.000000000     0.000000000  0.140961321  0.000000000
     0.000000000  0.000000000  9.386093558     0.000000000  0.000000000  0.106540596
    11.713318797  0.000000000  0.000000000     0.085372900  0.000000000  0.000000000
  length of vectors
     7.094144666  9.386093558 11.713318797     0.140961321  0.106540596  0.085372900

VASP's OUTCAR for CsGaCl4, relaxed in r2SCAN+rVV10
  FREE ENERGIE OF THE ION-ELECTRON SYSTEM (eV)
  ---------------------------------------------------
  free  energy   TOTEN  =      -284.55455356 eV
  energy  without entropy=     -284.55455356  energy(sigma->0) =     -284.55455356
  in kB      -1.42410    -0.95443    -1.27366     0.00000     0.00000     0.00000
  external pressure =       -1.22 kB  Pullay stress =        0.00 kB
 VOLUME and BASIS-vectors are now :
 -----------------------------------------------------------------------------
  energy-cutoff  :      600.00
  volume of cell :      756.93
      direct lattice vectors                 reciprocal lattice vectors
     7.010565900  0.000000000  0.000000000     0.142641837  0.000000000  0.000000000
     0.000000000  9.298919371  0.000000000     0.000000000  0.107539377  0.000000000
     0.000000000  0.000000000 11.611066836     0.000000000  0.000000000  0.086124730
  length of vectors
     7.010565900  9.298919371 11.611066836     0.142641837  0.107539377  0.086124730

VASP's OUTCAR for Cs3LiCl4, relaxed in r2SCAN+D3(BJ)
  FREE ENERGIE OF THE ION-ELECTRON SYSTEM (eV)
  ---------------------------------------------------
  free  energy   TOTEN  =      -253.43273485 eV
  energy  without entropy=     -253.43273485  energy(sigma->0) =     -253.43273485
 Edisp (eV)   -1.36664
  in kB      -0.47588    -0.49715    -0.45729     0.00000     0.00000     0.00559
  external pressure =       -0.48 kB  Pullay stress =        0.00 kB
 VOLUME and BASIS-vectors are now :
 -----------------------------------------------------------------------------
  energy-cutoff  :      600.00
  volume of cell :      559.70
      direct lattice vectors                 reciprocal lattice vectors
     0.000000000 -7.035990038  0.000000000    -0.061707465 -0.142126409 -0.016835252
    -8.097227660  3.517995019 -0.020231984    -0.123414929 -0.000000000 -0.033670504
     2.678404422  0.000000000 -9.817349187     0.000254338 -0.000000000 -0.101791101
  length of vectors
     7.035990038  8.828464989 10.176158180     0.155856194  0.127925555  0.101791418

VASP's OUTCAR for Cs3LiCl4, relaxed in r2SCAN+D4
  FREE ENERGIE OF THE ION-ELECTRON SYSTEM (eV)
  ---------------------------------------------------
  free  energy   TOTEN  =      -252.77088959 eV
  energy  without entropy=     -252.77088959  energy(sigma->0) =     -252.77088959
  Edisp (eV):   -0.69217
  in kB      -0.33695    -0.36319    -0.35953    -0.00000     0.00000     0.00442
  external pressure =       -0.35 kB  Pullay stress =        0.00 kB
 VOLUME and BASIS-vectors are now :
 -----------------------------------------------------------------------------
  energy-cutoff  :      600.00
  volume of cell :      566.64
      direct lattice vectors                 reciprocal lattice vectors
     0.000000000 -7.067906911  0.000000000    -0.061611976 -0.141484603 -0.016609921
    -8.105824995  3.533953455 -0.035166220    -0.123223951 -0.000000000 -0.033219843
     2.663281700  0.000000000 -9.879038236     0.000438638 -0.000000000 -0.101106177
  length of vectors
     7.067906911  8.842763287 10.231738165     0.155208949  0.127623274  0.101107128

VASP's OUTCAR for Cs3LiCl4, relaxed in r2SCAN+rVV10
  FREE ENERGIE OF THE ION-ELECTRON SYSTEM (eV)
  ---------------------------------------------------
  free  energy   TOTEN  =      -247.66000668 eV
  energy  without entropy=     -247.66000668  energy(sigma->0) =     -247.66000668
  in kB      -0.18521    -0.31386    -0.39286     0.00000     0.00000    -0.04873
  external pressure =       -0.30 kB  Pullay stress =        0.00 kB
 VOLUME and BASIS-vectors are now :
 -----------------------------------------------------------------------------
  energy-cutoff  :      600.00
  volume of cell :      552.28
      direct lattice vectors                 reciprocal lattice vectors
     0.000000000 -6.999992581  0.000000000    -0.061893664 -0.142857294 -0.016725782
    -8.092250094  3.499996290  0.051358110    -0.123787327 -0.000000000 -0.033451565
     2.639243132  0.000000000 -9.766504304    -0.000650948 -0.000000000 -0.102566689
  length of vectors
     6.999992581  8.816865842 10.116828091     0.156584750  0.128227569  0.102568755

VASP's OUTCAR for CsCl (Fm-3m), relaxed in r2SCAN+D3(BJ)
  FREE ENERGIE OF THE ION-ELECTRON SYSTEM (eV)
  ---------------------------------------------------
  free  energy   TOTEN  =       -37.37052864 eV
  energy  without entropy=      -37.37052864  energy(sigma->0) =      -37.37052864
 Edisp (eV)   -0.16131
  in kB      -0.18913    -0.18913    -0.18913     0.00000     0.00000    -0.00000
  external pressure =       -0.19 kB  Pullay stress =        0.00 kB
 VOLUME and BASIS-vectors are now :
 -----------------------------------------------------------------------------
  energy-cutoff  :      600.00
  volume of cell :       84.09
      direct lattice vectors                 reciprocal lattice vectors
    -0.000000000  3.477283189  3.477283189    -0.143790417  0.143790417  0.143790417
     3.477283189 -0.000000000  3.477283189     0.143790417 -0.143790417  0.143790417
     3.477283189  3.477283189 -0.000000000     0.143790417  0.143790417 -0.143790417
  length of vectors
     4.917621046  4.917621046  4.917621046     0.249052308  0.249052308  0.249052308

VASP's OUTCAR for CsCl (Fm-3m), relaxed in r2SCAN+D4
  FREE ENERGIE OF THE ION-ELECTRON SYSTEM (eV)
  ---------------------------------------------------
  free  energy   TOTEN  =       -37.29517744 eV
  energy  without entropy=      -37.29517744  energy(sigma->0) =      -37.29517744
  Edisp (eV):   -0.08484
  in kB       0.13132     0.13132     0.13132     0.00000    -0.00000     0.00000
  external pressure =        0.13 kB  Pullay stress =        0.00 kB
 VOLUME and BASIS-vectors are now :
 -----------------------------------------------------------------------------
  energy-cutoff  :      600.00
  volume of cell :       84.75
      direct lattice vectors                 reciprocal lattice vectors
     0.000000000  3.486395713  3.486395713    -0.143414587  0.143414587  0.143414587
     3.486395713 -0.000000000  3.486395713     0.143414587 -0.143414587  0.143414587
     3.486395713  3.486395713 -0.000000000     0.143414587  0.143414587 -0.143414587
  length of vectors
     4.930508102  4.930508102  4.930508102     0.248401351  0.248401351  0.248401351

VASP's OUTCAR for CsCl (Fm-3m), relaxed in r2SCAN+rVV10
  FREE ENERGIE OF THE ION-ELECTRON SYSTEM (eV)
  ---------------------------------------------------
  free  energy   TOTEN  =       -36.56437945 eV
  energy  without entropy=      -36.56437945  energy(sigma->0) =      -36.56437945
  in kB      -0.19403    -0.19403    -0.19403    -0.00000    -0.00000     0.00000
  external pressure =       -0.19 kB  Pullay stress =        0.00 kB
 VOLUME and BASIS-vectors are now :
 -----------------------------------------------------------------------------
  energy-cutoff  :      600.00
  volume of cell :       83.08
      direct lattice vectors                 reciprocal lattice vectors
    -0.000000000  3.463306585  3.463306585    -0.144370701  0.144370701  0.144370701
     3.463306585 -0.000000000  3.463306585     0.144370701 -0.144370701  0.144370701
     3.463306585  3.463306585 -0.000000000     0.144370701  0.144370701 -0.144370701
  length of vectors
     4.897855143  4.897855143  4.897855143     0.250057390  0.250057390  0.250057390
